# A pull to the peak of the stress for S43: K2CrPdO5

Its self-consistent runs, the preliminary ones and those for corrections included. Energies and band edges depend on the cutoff and k-points, and different programs and functionals share no zero. A gap that is reported also takes in k-points off these meshes
| Program | Functional | Cutoff (eV) | Cell | Å³/atom | k-points | Energy (eV) | Band edges on its mesh (eV) | Pressure (GPa) | Largest force (eV/Å) |
| --- | --- | --- | --- | --- | --- | --- | --- | --- | --- |
| Our DFT code | r2scan+rvv10 | 500 | K8Pd4Cr4O20 | 15.039 | 10 | −65172.99744 | 6.8061 7.8437 | 0.006 | 0.0084 |
| Our DFT code | r2scan+rvv10 | 500 | K8Pd4Cr4O20 | 15.039 | 30 | −65172.99743 | 6.8170 7.8425 | 0.006 | 0.0084 |
| Our DFT code | r2scan+rvv10 | 500 | K8Pd4Cr4O20 | 15.105 | 13 | −65172.97693 | 6.7523 7.7868 | −0.400 | 0.0020 |
| Our DFT code | r2scan+rvv10 | 500 | K8Pd4Cr4O20 | 15.256 | 13 | −65172.96463 | 6.6445 7.6831 | −0.801 | 0.0005 |
| Our DFT code | r2scan+rvv10 | 500 | K8Pd4Cr4O20 | 15.256 | 13 | −65172.96743 | 6.6412 7.6809 | −0.692 | 0.0017 |
| Our DFT code | r2scan+rvv10 | 500 | K8Pd4Cr4O20 | 15.104 | 13 | −65172.97009 | 6.7529 7.7877 | −0.389 | 0.0006 |
| Our DFT code | r2scan+rvv10 | 500 | K8Pd4Cr4O20 | 15.102 | 13 | −65172.97701 | 6.7549 7.7891 | −0.399 | 0.0010 |
| Our DFT code | r2scan+rvv10 | 500 | K8Pd4Cr4O20 | 15.281 | 13 | −65172.68309 | 6.6023 7.6307 | −1.524 | 0.0012 |
| Our DFT code | r2scan+rvv10 | 500 | K8Pd4Cr4O20 | 15.498 | 13 | −65171.79080 | 6.4219 7.4178 | −2.812 | 0.0063 |
| Our DFT code | r2scan+rvv10 | 500 | K8Pd4Cr4O20 | 15.498 | 21 | −65171.79082 | 6.4282 7.4061 | −2.812 | 0.0063 |
| Our DFT code | r2scan+rvv10 | 500 | K8Pd4Cr4O20 | 15.577 | 21 | −65171.79254 | 6.3723 7.3555 | −2.965 | 0.0049 |
| Our DFT code | r2scan+rvv10 | 500 | K8Pd4Cr4O20 | 15.853 | 21 | −65170.40528 | 6.1525 7.0205 | −4.140 | 0.0074 |
| Our DFT code | r2scan+rvv10 | 500 | K8Pd4Cr4O20 | 15.894 | 21 | −65170.40567 | 6.1231 6.9944 | −4.205 | 0.0018 |
| Our DFT code | r2scan+rvv10 | 500 | K8Pd4Cr4O20 | 16.196 | 21 | −65168.61718 | 5.8757 6.5515 | −5.073 | 0.0065 |
| Our DFT code | r2scan+rvv10 | 500 | K8Pd4Cr4O20 | 16.251 | 21 | −65168.61809 | 5.8391 6.5189 | −5.163 | 0.0095 |
| Our DFT code | r2scan+rvv10 | 500 | K8Pd4Cr4O20 | 16.593 | 21 | −65166.54975 | 5.5576 5.9683 | −5.688 | 0.0045 |
| Our DFT code | r2scan+rvv10 | 500 | K8Pd4Cr4O20 | 16.659 | 21 | −65166.55134 | 5.5112 5.9262 | −5.780 | 0.0110 |
| Our DFT code | r2scan+rvv10 | 500 | K8Pd4Cr4O20 | 17.058 | 21 | −65166.51862 | 5.6076 5.8299 | −2.129 | 0.0096 |
| Our DFT code | r2scan+rvv10 | 500 | K8Pd4Cr4O20 | 17.382 | 21 | −65166.69773 | 5.4436 5.7020 | −2.349 | 0.0101 |
| Our DFT code | r2scan+rvv10 | 500 | K8Pd4Cr4O20 | 17.603 | 21 | −65166.78124 | 5.3277 5.6338 | −2.440 | 0.0062 |
| Our DFT code | r2scan+rvv10 | 500 | K8Pd4Cr4O20 | 17.749 | 21 | −65166.79469 | 5.2504 5.5816 | −2.533 | 0.0088 |
| Our DFT code | r2scan+rvv10 | 500 | K8Pd4Cr4O20 | 16.456 | 21 | −65167.61089 | 5.6755 6.2291 | −5.539 | 0.0102 |
| Our DFT code | r2scan+rvv10 | 500 | K8Pd4Cr4O20 | 16.860 | 21 | −65165.45852 | 5.3515 5.6013 | −5.887 | 0.0059 |
| Our DFT code | r2scan+rvv10 | 500 | K8Pd4Cr4O20 | 16.959 | 21 | −65164.90562 | 5.2716 5.4294 | −5.892 | 0.0091 |
| Our DFT code | r2scan+rvv10 | 500 | K8Pd4Cr4O20 | 16.993 | 21 | −65164.90663 | 5.2505 5.4107 | −5.938 | 0.0095 |
